# Inelastic neutron scattering: K12Mg4Zn3Sn5F36, polymorph F2

The nominal charges in K12Mg4Zn3Sn5F36 are K +1, Mg +2, Zn +2, Sn +2 and F -1.

Inelastic neutron scattering of polymorph F2: peaks of a powder's coherent one-phonon spectrum at 20 K, from the learned potential's phonons, averaged over Q from 2 to 10 1/Å
Polymorph F2 is an ensemble of orderings, and the values are those of ordering F2-7 (P1, 60 atoms) alone. It stands for 55% of the weight at 300 K, which is its own and that of any other orderings that weren't calculated and are assigned to it. It is periodic, so disorder among the sites isn't included.
A peak is a bin, 0.90 meV wide, that stands over three combined standard errors above the dip between it and any higher one. The search starts after the first bin that lies wholly above 0.1 THz, and at most the ten highest are listed.
| Energy (meV) | THz | S (fm² per meV and atom) | Standard error of S over ten batches of directions |
| --- | --- | --- | --- |
| 6.7 | 1.63 | 0.1297 | ±0.0020 |
| 8.5 | 2.06 | 0.1669 | ±0.0024 |
| 10.3 | 2.50 | 0.1481 | ±0.0016 |
| 13.9 | 3.36 | 0.1401 | ±0.0026 |
| 22.9 | 5.53 | 0.0963 | ±0.0011 |
| 24.7 | 5.97 | 0.0939 | ±0.0015 |
| 29.2 | 7.05 | 0.0604 | ±0.0007 |
| 31.0 | 7.49 | 0.0507 | ±0.0008 |
| 33.7 | 8.14 | 0.0415 | ±0.0009 |
| 35.5 | 8.57 | 0.0411 | ±0.0008 |

Limits and warnings
The bars cover the sampling alone. Incoherent scattering, absorption, scattering by several phonons and the modes' widths are left out, as is which Q and E an instrument can reach.
In ordering F2-7 50% of the rms force at 600 K isn't harmonic, so its values at that temperature and above are rough.
For K in ordering F2-7 50% of the rms force isn't harmonic at 300 K, so that element's motion is rough from there.
In ordering F2-1 50% of the rms force at 600 K isn't harmonic, so its values at that temperature and above are rough.
In ordering F2-25 59% of the rms force at 600 K isn't harmonic, so its values at that temperature and above are rough.
For K in ordering F2-25 41% of the rms force isn't harmonic at 300 K, so that element's motion is rough from there.
No separate long-range electric term is added to the phonons, so the splitting of longitudinal from transverse optical modes is missing at Γ and rough near it.

Wall time and hardware
The phonons, the pair distributions and the neutron spectra together, in the learned potential, for ordering F2-7 (60 atoms in the cell): 40 s on one H100 and 20 CPU cores, both shared with up to five other calculations.
The phonons, the pair distributions and the neutron spectra together, in the learned potential, for ordering F2-1 (60 atoms in the cell): 38 s on one H100 and 20 CPU cores, both shared with up to five other calculations.
The phonons, the pair distributions and the neutron spectra together, in the learned potential, for ordering F2-25 (60 atoms in the cell): 49 s on one H100 and 20 CPU cores, both shared with up to five other calculations.
